# Searches of neighbouring compositions: Ag4B2OF8

DFT here is VASP in r²SCAN+rVV10. “The potential” is a learned interatomic potential.

Ag3B2OF7, as DFT relaxed it:
Cmcm; a 11.551, b 8.878, c 6.559, α 90.0, β 90.0, γ 90.0
Ag 8e 0.855 0.500 0.500
Ag 4c 0.000 0.183 0.250
B 8g 0.889 0.862 0.250
O 4c 0.000 0.930 0.250
F 16h 0.868 0.228 0.924
F 8g 0.305 0.480 0.250
F 4c 0.000 0.438 0.250
Ag has 2 or 6 O/F at 2.24–2.47 Å; B has 4 O/F at 1.41–1.43 Å.

The relaxation of Ag3B2OF7 on the coarser k-mesh, printed by the script:
step   energy/eV  volume/Å³  force/(eV/Å)  pressure/GPa  cycles
   1  -248.86538    345.712        0.3027         -0.06       8
   2  -248.89289    338.832         0.315         0.867      11
   3  -248.92554      336.3        0.0761         0.253      10
   4  -248.93028    336.311        0.0223         0.021      10

VASP's OSZICAR for Ag3B2OF7, on the final 4×4×4 k-mesh:
       N       E                     dE             d eps       ncg     rms          rms(c)
DAV:   1    -0.248996173592E+03   -0.24900E+03   -0.61224E+00  8544   0.165E+01    0.220E+00
DAV:   2    -0.248939522913E+03    0.56651E-01   -0.32628E-01  9736   0.532E+00    0.123E+00
DAV:   3    -0.248934300970E+03    0.52219E-02   -0.78773E-02  9504   0.165E+00    0.546E-01
DAV:   4    -0.248933947976E+03    0.35299E-03   -0.82970E-03  9320   0.776E-01    0.202E-01
DAV:   5    -0.248933738779E+03    0.20920E-03   -0.13577E-03 10336   0.222E-01    0.425E-02
DAV:   6    -0.248933786894E+03   -0.48115E-04   -0.19711E-04  9800   0.137E-01    0.177E-02
DAV:   7    -0.248933788711E+03   -0.18175E-05   -0.15354E-05  5416   0.402E-02
   1 F= -.24893379E+03 E0= -.24893379E+03  d E =-.120025E-35

Ag5B2OF9, as DFT relaxed it:
P1; a 6.630, b 6.898, c 9.781, α 94.6, β 100.0, γ 102.8
Ag 0.721 0.638 0.717
Ag 0.940 0.976 0.467
Ag 0.445 0.768 0.441
Ag 0.198 0.910 0.148
Ag 0.041 0.481 0.989
Ag 0.364 0.350 0.286
Ag 0.462 0.191 0.921
Ag 0.875 0.065 0.872
Ag 0.969 0.571 0.390
Ag 0.560 0.204 0.563
B 0.682 0.805 0.089
B 0.759 0.164 0.191
B 0.156 0.383 0.673
B 0.227 0.738 0.769
O 0.720 0.016 0.074
O 0.180 0.532 0.786
F 0.711 0.340 0.800
F 0.782 0.777 0.225
F 0.743 0.944 0.634
F 0.616 0.110 0.283
F 0.773 0.709 0.990
F 0.444 0.828 0.787
F 0.734 0.349 0.146
F 0.468 0.712 0.069
F 0.965 0.199 0.275
F 0.265 0.010 0.405
F 0.206 0.205 0.054
F 0.171 0.603 0.227
F 0.146 0.846 0.869
F 0.172 0.197 0.720
F 0.647 0.539 0.455
F 0.956 0.346 0.578
F 0.129 0.771 0.634
F 0.310 0.435 0.588
Ag has 4 to 7 O/F at 2.25–2.75 Å; B has 4 O/F at 1.39–1.44 Å.

The relaxation of Ag5B2OF9 on the coarser k-mesh, printed by the script:
step   energy/eV  volume/Å³  force/(eV/Å)  pressure/GPa  cycles
   1  -344.27636    442.494        0.3436        -0.271       9
   2  -344.33967    433.685        0.3244         0.634      11
   3  -344.40001    430.709        0.1923         0.373      11
   4   -344.4293    427.935        0.1377         0.312      11
   5  -344.44311     425.62         0.065         0.082      11
   6  -344.44502    425.901        0.0735        -0.054      12
   7  -344.44779    426.191        0.0384        -0.048      12

VASP's OSZICAR for Ag5B2OF9, on the final 4×4×3 k-mesh:
       N       E                     dE             d eps       ncg     rms          rms(c)
DAV:   1    -0.344585640537E+03   -0.34459E+03   -0.83164E+00 15176   0.161E+01    0.305E+00
DAV:   2    -0.344459273751E+03    0.12637E+00   -0.60981E-01 16312   0.738E+00    0.154E+00
DAV:   3    -0.344451938359E+03    0.73354E-02   -0.11930E-01 16336   0.190E+00    0.804E-01
DAV:   4    -0.344450362382E+03    0.15760E-02   -0.13403E-02 16584   0.862E-01    0.256E-01
DAV:   5    -0.344449785923E+03    0.57646E-03   -0.33345E-03 19056   0.406E-01    0.625E-02
DAV:   6    -0.344449872979E+03   -0.87055E-04   -0.51642E-04 15272   0.163E-01    0.376E-02
DAV:   7    -0.344449879620E+03   -0.66415E-05   -0.74507E-05 12576   0.851E-02
   1 F= -.34444988E+03 E0= -.34444988E+03  d E =-.132984E-15

Ag6B3OF13, as DFT relaxed it:
P1; a 4.559, b 9.926, c 13.400, α 73.9, β 84.5, γ 89.7
Ag 0.716 0.118 0.524
Ag 0.156 0.880 0.486
Ag 0.317 0.206 0.292
Ag 0.011 0.259 0.109
Ag 0.641 0.885 0.945
Ag 0.551 0.756 0.706
Ag 0.710 0.619 0.523
Ag 0.186 0.376 0.495
Ag 0.318 0.703 0.292
Ag 0.011 0.757 0.110
Ag 0.483 0.384 0.943
Ag 0.717 0.257 0.706
B 0.122 0.026 0.744
B 0.080 0.617 0.902
B 0.749 0.958 0.276
B 0.123 0.529 0.742
B 0.070 0.118 0.902
B 0.761 0.456 0.282
O 0.256 0.569 0.823
O 0.940 0.068 0.824
F 0.233 0.133 0.469
F 0.640 0.870 0.532
F 0.452 0.457 0.282
F 0.834 0.059 0.324
F 0.870 0.715 0.858
F 0.924 0.503 0.975
F 0.509 0.270 0.119
F 0.842 0.556 0.332
F 0.263 0.678 0.956
F 0.348 0.936 0.786
F 0.952 0.959 0.689
F 0.260 0.146 0.670
F 0.879 0.990 0.173
F 0.232 0.633 0.470
F 0.672 0.369 0.534
F 0.439 0.958 0.278
F 0.834 0.825 0.332
F 0.307 0.213 0.857
F 0.856 0.184 0.953
F 0.513 0.767 0.121
F 0.842 0.322 0.339
F 0.181 0.005 0.979
F 0.868 0.444 0.781
F 0.034 0.653 0.667
F 0.323 0.460 0.689
F 0.899 0.489 0.181
Ag has 4 to 8 O/F at 2.27–2.82 Å; B has 4 O/F at 1.39–1.44 Å.

The relaxation of Ag6B3OF13 on the coarser k-mesh, printed by the script:
step   energy/eV  volume/Å³  force/(eV/Å)  pressure/GPa  cycles
   1   -448.5751    602.019         0.353        -0.175      10
   2  -448.64081    590.049        0.3527         0.808      11
   3  -448.74013    584.625        0.1628         0.049      11
   4  -448.77184    581.798        0.2745        -0.115      11
   5  -448.78452     580.24        0.1954        -0.161      11
   6   -448.7915    580.147        0.1185        -0.002      11
   7  -448.79902    580.833        0.1178        -0.024      11
   8  -448.79706    580.406        0.1254        -0.133      12
   9  -448.80027    579.767        0.2301        -0.026      12
  10  -448.79838    579.374        0.1939         0.007      12
  11  -448.80101    579.549        0.1318        -0.016      13
  12  -448.80106    579.603        0.1813         0.013      12
  13  -448.80277    579.416        0.1146          0.01      12
  14  -448.80311    579.161        0.1295         0.034      11
  15  -448.80548    579.464        0.0469         0.029      12
  16  -448.80556    579.864        0.0767         0.019      11
  17  -448.80585    579.771        0.0069        -0.026      12

VASP's OSZICAR for Ag6B3OF13, on the final 5×3×2 k-mesh:
       N       E                     dE             d eps       ncg     rms          rms(c)
DAV:   1    -0.448944061473E+03   -0.44894E+03   -0.10266E+01 12184   0.168E+01    0.322E+00
DAV:   2    -0.448817899753E+03    0.12616E+00   -0.79867E-01 13136   0.738E+00    0.168E+00
DAV:   3    -0.448807042479E+03    0.10857E-01   -0.14751E-01 12800   0.199E+00    0.892E-01
DAV:   4    -0.448804497945E+03    0.25445E-02   -0.13188E-02 13888   0.786E-01    0.301E-01
DAV:   5    -0.448803624272E+03    0.87367E-03   -0.39731E-03 14952   0.442E-01    0.760E-02
DAV:   6    -0.448803748919E+03   -0.12465E-03   -0.21305E-03 11920   0.268E-01    0.495E-02
DAV:   7    -0.448803699881E+03    0.49038E-04   -0.19974E-04 11544   0.128E-01    0.308E-02
DAV:   8    -0.448803676282E+03    0.23598E-04   -0.66433E-05  9360   0.114E-01    0.127E-02
DAV:   9    -0.448803689153E+03   -0.12871E-04   -0.18431E-04 11568   0.661E-02    0.989E-03
DAV:  10    -0.448803687162E+03    0.19913E-05   -0.14952E-05  6088   0.260E-02
   1 F= -.44880369E+03 E0= -.44880369E+03  d E =-.266833E-53

Ag6B3O2F11, as DFT relaxed it:
P1; a 6.771, b 8.984, c 9.088, α 81.3, β 80.9, γ 84.7
Ag 0.392 0.056 0.310
Ag 0.254 0.890 0.750
Ag 0.971 0.957 0.431
Ag 0.334 0.578 0.558
Ag 0.929 0.276 0.518
Ag 0.471 0.189 0.577
Ag 0.856 0.587 0.611
Ag 0.750 0.379 0.229
Ag 0.592 0.414 0.863
Ag 0.910 0.031 0.112
Ag 0.428 0.723 0.030
Ag 0.008 0.614 0.883
B 0.037 0.674 0.267
B 0.664 0.756 0.329
B 0.690 0.924 0.797
B 0.431 0.094 0.949
B 0.148 0.257 0.848
B 0.205 0.412 0.258
O 0.867 0.745 0.356
O 0.495 0.963 0.875
O 0.357 0.221 0.851
O 0.035 0.513 0.288
F 0.045 0.128 0.844
F 0.714 0.134 0.334
F 0.328 0.389 0.377
F 0.540 0.818 0.449
F 0.181 0.087 0.538
F 0.671 0.799 0.725
F 0.042 0.737 0.111
F 0.214 0.720 0.308
F 0.633 0.855 0.195
F 0.714 0.549 0.016
F 0.835 0.888 0.893
F 0.596 0.616 0.319
F 0.076 0.766 0.620
F 0.757 0.045 0.683
F 0.047 0.327 0.969
F 0.343 0.610 0.812
F 0.137 0.266 0.256
F 0.640 0.408 0.591
F 0.589 0.141 0.015
F 0.125 0.358 0.712
F 0.278 0.045 0.072
F 0.331 0.453 0.124
Ag has 4 to 8 O/F at 2.24–2.94 Å; B has 4 O/F at 1.39–1.45 Å.

The relaxation of Ag6B3O2F11 on the coarser k-mesh, printed by the script:
step   energy/eV  volume/Å³  force/(eV/Å)  pressure/GPa  cycles
   1  -440.91839    559.745        0.3324        -0.169       9
   2   -440.9849    548.618        0.3319         0.796      11
   3  -441.07313    543.255        0.1492         0.028      12
   4  -441.07757    541.402        0.1439        -0.118      11
   5  -441.10112    542.756        0.0908        -0.088      10
   6   -441.1094    542.133        0.1167        -0.074      11
   7  -441.11815    540.192        0.1218        -0.107      11
   8  -441.12209    540.169        0.1233        -0.084      12
   9  -441.12525    539.783        0.0409        -0.048      11
  10   -441.1279    539.173        0.1197        -0.092      12
  11  -441.12933    539.168        0.0453        -0.007      12
  12   -441.1261    538.464         0.119        -0.078      11
  13  -441.13126    539.109        0.0435        -0.038      11
  14  -441.13161    538.706        0.1197        -0.136      12
  15  -441.13286    538.321        0.0324        -0.072      13

VASP's OSZICAR for Ag6B3O2F11, on the final 4×3×3 k-mesh:
       N       E                     dE             d eps       ncg     rms          rms(c)
DAV:   1    -0.441279800007E+03   -0.44128E+03   -0.98336E+00 13784   0.161E+01    0.322E+00
DAV:   2    -0.441145107367E+03    0.13469E+00   -0.74782E-01 14872   0.777E+00    0.166E+00
DAV:   3    -0.441138643075E+03    0.64643E-02   -0.14808E-01 14760   0.188E+00    0.903E-01
DAV:   4    -0.441137130989E+03    0.15121E-02   -0.12471E-02 15304   0.780E-01    0.323E-01
DAV:   5    -0.441136605256E+03    0.52573E-03   -0.31619E-03 17176   0.371E-01    0.670E-02
DAV:   6    -0.441136701299E+03   -0.96043E-04   -0.56232E-04 14536   0.163E-01    0.339E-02
DAV:   7    -0.441136705256E+03   -0.39578E-05   -0.39467E-05  8696   0.586E-02
   1 F= -.44113671E+03 E0= -.44113671E+03  d E =-.547136E-19

O, as DFT relaxed it:
C2/m; a 5.628, b 3.272, c 4.215, α 90.0, β 121.6, γ 90.0
O 4i 0.521 0.500 0.156
O–O contacts of 1.21 Å.

The relaxation of O on the coarser k-mesh, printed by the script:
step  energy/eV  volume/Å³  force/(eV/Å)  pressure/GPa  cycles
   1    -11.602     37.096        1.6861          -3.3      19
   2   -11.6032     36.359        1.6812        -3.323      12
   3   -11.6108     32.084        1.4125         -2.62      13
   4  -11.61164     31.813        1.3278         3.004      12
   5  -11.62405     36.474        0.3525        -0.935      14
   6  -11.62739     34.811        0.1658        -0.515      12
   7  -11.62689     31.366        0.0635          0.44      13
   8  -11.63092     33.064        0.2554        -0.515      13
   9  -11.63252     32.194          0.31        -0.506      11
  10  -11.63317      32.34        0.2846         0.635      12
  11  -11.63546     32.888        0.1296        -0.302      12
  12  -11.63578     32.996        0.1049        -0.259      11
  13  -11.63597     33.188        0.0408        -0.013      12
  14  -11.63599     33.132        0.0681        -0.212      12
  15  -11.63602     33.067        0.0033        -0.077      12

VASP's OSZICAR for O, on the final 13×12×9 k-mesh:
       N       E                     dE             d eps       ncg     rms          rms(c)
DAV:   1     0.924235187546E+02    0.92424E+02   -0.59968E+03 53452   0.733E+02
DAV:   2    -0.907791549631E+01   -0.10150E+03   -0.86574E+02 66642   0.289E+02
DAV:   3    -0.157691580353E+02   -0.66912E+01   -0.65895E+01 77135   0.691E+01
DAV:   4    -0.158821616989E+02   -0.11300E+00   -0.11291E+00 70098   0.115E+01
DAV:   5    -0.158847937027E+02   -0.26320E-02   -0.26316E-02 74327   0.192E+00
DAV:   6    -0.158848735420E+02   -0.79839E-04   -0.79832E-04 71868   0.349E-01    0.607E+00
DAV:   7    -0.115517171239E+02    0.43332E+01   -0.76151E-01 62070   0.124E+01    0.411E+00
DAV:   8    -0.116418191329E+02   -0.90102E-01   -0.29687E-01 72993   0.553E+00    0.193E+00
DAV:   9    -0.116138669820E+02    0.27952E-01   -0.87754E-02 82262   0.281E+00    0.983E-01
DAV:  10    -0.116348087841E+02   -0.20942E-01   -0.29323E-02 63256   0.196E+00    0.320E-01
DAV:  11    -0.116356508221E+02   -0.84204E-03   -0.21245E-03 70067   0.524E-01    0.127E-01
DAV:  12    -0.116357506184E+02   -0.99796E-04   -0.32597E-04 62289   0.226E-01    0.687E-02
DAV:  13    -0.116358714025E+02   -0.12078E-03   -0.10593E-04 60684   0.107E-01    0.123E-02
DAV:  14    -0.116358758479E+02   -0.44454E-05   -0.63748E-06 76452   0.201E-02    0.783E-03
DAV:  15    -0.116358775286E+02   -0.16807E-05   -0.58867E-06 61994   0.245E-02    0.395E-03
DAV:  16    -0.116358774535E+02    0.75158E-07   -0.82432E-07 63200   0.829E-03
   1 F= -.11635877E+02 E0= -.11635877E+02  d E =-.857000E-19  mag=     2.0000

The lowest states of the two searches for Ag7B4O2F15, in the potential:
group  atoms  Å³/atom  meV/atom
C2        56    13.14       0.0
P1        56    13.03       1.8
P1        28    13.12       2.2
P1        56    13.39       2.3
P1        56    13.12       2.3
P1        56    13.11       2.3
P1        56    13.55       2.5
P1        56    13.15       3.1
P1        56    13.33       4.1
P1        28    12.82       4.7
P1        56    13.15       4.9
P1        56    13.11       6.3

The lowest of them:
P1; a 6.480, b 7.775, c 15.471, α 96.3, β 101.3, γ 102.8
Ag 0.840 0.781 0.867
Ag 0.242 0.601 0.920
Ag 0.682 0.495 0.010
Ag 0.829 0.327 0.663
Ag 0.150 0.018 0.547
Ag 0.671 0.857 0.628
Ag 0.262 0.087 0.783
Ag 0.340 0.781 0.367
Ag 0.742 0.602 0.420
Ag 0.181 0.495 0.510
Ag 0.329 0.328 0.163
Ag 0.649 0.018 0.047
Ag 0.171 0.857 0.128
Ag 0.762 0.088 0.283
B 0.142 0.130 0.960
B 0.396 0.473 0.714
B 0.147 0.682 0.684
B 0.817 0.189 0.856
B 0.642 0.130 0.460
B 0.897 0.473 0.214
B 0.648 0.682 0.184
B 0.318 0.189 0.356
O 0.205 0.517 0.668
O 0.984 0.097 0.878
O 0.706 0.517 0.168
O 0.485 0.097 0.378
F 0.984 0.084 0.661
F 0.376 0.423 0.797
F 0.294 0.828 0.665
F 0.591 0.750 0.954
F 0.583 0.617 0.729
F 0.941 0.664 0.629
F 0.135 0.729 0.774
F 0.003 0.670 0.995
F 0.897 0.356 0.831
F 0.549 0.092 0.533
F 0.436 0.328 0.662
F 0.717 0.219 0.927
F 0.284 0.020 0.951
F 0.267 0.309 0.983
F 0.654 0.085 0.783
F 0.484 0.085 0.161
F 0.936 0.328 0.162
F 0.795 0.828 0.165
F 0.091 0.751 0.454
F 0.877 0.424 0.297
F 0.441 0.664 0.129
F 0.636 0.729 0.274
F 0.502 0.670 0.495
F 0.397 0.356 0.331
F 0.049 0.091 0.033
F 0.084 0.617 0.229
F 0.218 0.219 0.427
F 0.784 0.020 0.451
F 0.767 0.310 0.483
F 0.154 0.086 0.283
Ag has 5 to 7 O/F at 2.23–2.71 Å; B has 4 O/F at 1.41–1.43 Å.

The lowest states of the two searches for Ag5B2OF9, in the potential:
group  atoms  Å³/atom  meV/atom
P1        34    13.02       0.0
Cc        34    13.75       1.5
P1        34    12.85       1.8
P-1       34    13.29       2.2
P1        34    12.97       3.1
P1        17    13.30       3.8
P1        17    13.29       3.8
P1        17    13.20       4.6
P1        17    13.20       4.6
P1        17    13.30       4.7
P1        34    14.11       4.7
P1        34    13.69       4.9

The lowest of them:
P1; a 6.769, b 7.171, c 9.480, α 93.3, β 100.3, γ 101.0
Ag 0.706 0.628 0.719
Ag 0.978 0.000 0.481
Ag 0.447 0.768 0.443
Ag 0.201 0.909 0.153
Ag 0.043 0.477 0.994
Ag 0.352 0.348 0.279
Ag 0.458 0.162 0.915
Ag 0.882 0.064 0.867
Ag 0.927 0.555 0.378
Ag 0.573 0.203 0.568
B 0.690 0.824 0.095
B 0.765 0.168 0.186
B 0.152 0.387 0.677
B 0.217 0.728 0.763
O 0.723 0.023 0.069
O 0.171 0.532 0.788
F 0.708 0.334 0.804
F 0.793 0.803 0.235
F 0.748 0.929 0.627
F 0.628 0.131 0.281
F 0.776 0.725 0.996
F 0.428 0.805 0.779
F 0.747 0.344 0.131
F 0.484 0.742 0.082
F 0.965 0.193 0.269
F 0.292 0.022 0.412
F 0.208 0.191 0.051
F 0.165 0.609 0.236
F 0.139 0.837 0.860
F 0.167 0.211 0.734
F 0.619 0.523 0.450
F 0.959 0.352 0.580
F 0.125 0.755 0.621
F 0.303 0.428 0.592
Ag has 4 to 7 O/F at 2.27–2.76 Å; B has 4 O/F at 1.39–1.45 Å.

The lowest states of the two searches for Ag6B3OF13, in the potential:
group  atoms  Å³/atom  meV/atom
P1        46    13.09       0.0
P1        46    13.10       0.9
P1        46    13.19       1.5
P1        23    13.22       1.5
P1        46    13.18       2.4
P1        23    13.28       2.9
P1        46    13.28       3.0
P1        46    13.18       3.6
P1        23    13.01       3.8
P1        23    13.15       4.9
P1        23    13.14       5.0
P1        46    13.24       5.1

The lowest of them:
P1; a 4.625, b 9.957, c 13.844, α 72.6, β 82.0, γ 89.4
Ag 0.739 0.115 0.513
Ag 0.195 0.871 0.494
Ag 0.340 0.206 0.286
Ag 0.928 0.252 0.108
Ag 0.592 0.889 0.937
Ag 0.564 0.766 0.712
Ag 0.739 0.614 0.514
Ag 0.247 0.368 0.496
Ag 0.349 0.706 0.287
Ag 0.992 0.749 0.109
Ag 0.475 0.391 0.934
Ag 0.679 0.264 0.716
B 0.095 0.038 0.743
B 0.062 0.617 0.900
B 0.781 0.954 0.285
B 0.134 0.539 0.741
B 0.029 0.115 0.903
B 0.785 0.454 0.283
O 0.248 0.579 0.821
O 0.910 0.076 0.824
F 0.267 0.129 0.462
F 0.674 0.859 0.538
F 0.478 0.445 0.297
F 0.862 0.067 0.317
F 0.848 0.712 0.862
F 0.915 0.496 0.971
F 0.422 0.270 0.111
F 0.866 0.569 0.313
F 0.229 0.679 0.953
F 0.309 0.945 0.782
F 0.925 0.978 0.690
F 0.240 0.159 0.671
F 0.888 0.978 0.182
F 0.264 0.627 0.463
F 0.732 0.358 0.541
F 0.474 0.944 0.299
F 0.888 0.829 0.343
F 0.272 0.208 0.865
F 0.814 0.178 0.955
F 0.494 0.766 0.113
F 0.887 0.330 0.343
F 0.118 0.994 0.975
F 0.891 0.445 0.780
F 0.042 0.658 0.668
F 0.350 0.477 0.690
F 0.895 0.475 0.181
Ag has 5 to 7 O/F at 2.28–2.85 Å; B has 4 O/F at 1.39–1.44 Å.

The lowest states of the two searches for Ag6B3O2F11, in the potential:
group  atoms  Å³/atom  meV/atom
P1        44    12.72       0.0
P1        44    13.30       3.1
P1        44    12.85       3.4
P1        44    13.30       4.2
P1        44    13.31       4.2
P1        44    13.24       5.1
P1        44    13.26       5.2
P1        44    13.47       6.5
P1        44    13.01       7.1
P1        44    13.00       8.6
P1        44    13.37       9.8
P1        22    13.34      11.3

The lowest of them:
P1; a 6.877, b 9.109, c 9.168, α 82.9, β 80.6, γ 83.5
Ag 0.423 0.084 0.294
Ag 0.240 0.889 0.745
Ag 0.971 0.954 0.441
Ag 0.380 0.600 0.570
Ag 0.946 0.248 0.551
Ag 0.466 0.209 0.577
Ag 0.872 0.587 0.573
Ag 0.777 0.391 0.215
Ag 0.534 0.398 0.879
Ag 0.902 0.020 0.099
Ag 0.437 0.713 0.034
Ag 0.991 0.611 0.877
B 0.039 0.685 0.256
B 0.668 0.769 0.321
B 0.674 0.913 0.788
B 0.420 0.079 0.946
B 0.144 0.254 0.855
B 0.202 0.423 0.285
O 0.871 0.766 0.339
O 0.482 0.947 0.872
O 0.350 0.205 0.849
O 0.032 0.527 0.287
F 0.031 0.137 0.842
F 0.741 0.146 0.315
F 0.287 0.414 0.420
F 0.548 0.841 0.435
F 0.209 0.074 0.529
F 0.668 0.784 0.722
F 0.044 0.734 0.101
F 0.212 0.731 0.294
F 0.630 0.848 0.185
F 0.708 0.530 0.996
F 0.825 0.890 0.876
F 0.608 0.625 0.328
F 0.078 0.748 0.618
F 0.725 0.029 0.673
F 0.061 0.318 0.984
F 0.325 0.618 0.827
F 0.143 0.279 0.282
F 0.670 0.400 0.600
F 0.577 0.124 0.010
F 0.123 0.362 0.730
F 0.270 0.041 0.068
F 0.354 0.449 0.167
Ag has 4 to 8 O/F at 2.22–3.00 Å; B has 4 O/F at 1.39–1.45 Å.

The lowest states of the two searches for Ag3B2OF7, in the potential:
group    atoms  Å³/atom  meV/atom
Cmcm        26    13.30       0.0
P21/m       26    13.29       0.0
P212121     52    12.69       5.9
Cc          52    12.61       6.0
P-1         26    12.64       6.4
P-1         26    12.39       6.5
P-1         26    12.74       7.8
P1          52    12.71       8.2
P1          26    13.20       8.6
P21         26    13.05       8.7
P21         52    12.67       8.9
P1          52    12.58       9.2

The lowest of them:
Cmcm; a 11.374, b 8.923, c 6.813, α 90.0, β 90.0, γ 90.0
Ag 8e 0.857 0.500 0.500
Ag 4c 0.000 0.180 0.250
B 8g 0.889 0.859 0.250
O 4c 0.000 0.932 0.250
F 16h 0.872 0.231 0.917
F 8g 0.300 0.471 0.250
F 4c 0.000 0.432 0.250
Ag has 2 or 6 O/F at 2.21–2.48 Å; B has 4 O/F at 1.41–1.42 Å.

The lowest states of the two searches for Ag7B3OF14, in the potential:
group  atoms  Å³/atom  meV/atom
P1        25    13.62       0.0
P1        25    13.61       0.0
P1        50    12.92       0.5
P1        50    13.59       0.6
P1        25    13.77       0.7
P1        25    13.80       0.8
P1        25    13.28       1.5
P1        25    14.07       1.7
P1        25    14.07       1.7
P1        25    13.79       1.8
P1        50    13.39       2.2
P1        50    13.46       4.1

The lowest of them:
P1; a 6.649, b 6.853, c 9.077, α 69.3, β 71.8, γ 63.6
Ag 0.305 0.027 0.911
Ag 0.364 0.420 0.064
Ag 0.775 0.873 0.119
Ag 0.065 0.987 0.298
Ag 0.995 0.457 0.347
Ag 0.504 0.462 0.351
Ag 0.952 0.687 0.685
B 0.773 0.196 0.708
B 0.844 0.423 0.052
B 0.464 0.909 0.541
O 0.848 0.365 0.215
F 0.155 0.768 0.093
F 0.776 0.153 0.566
F 0.548 0.265 0.792
F 0.400 0.058 0.137
F 0.057 0.425 0.948
F 0.680 0.640 0.997
F 0.670 0.864 0.431
F 0.793 0.268 0.013
F 0.344 0.791 0.536
F 0.334 0.139 0.506
F 0.859 0.362 0.669
F 0.516 0.840 0.695
F 0.140 0.610 0.439
F 0.908 0.994 0.800
Ag has 2 to 5 O/F at 2.14–2.62 Å; B has 4 O/F at 1.39–1.44 Å.
